# Phonons of Rb2ZnH4 in DFT: CsRbZn3AuH9

Calculated with VASP (r²SCAN+rVV10) and phonopy.

## The displacements

| Run | Atom | Displacement (Å) | Energy above the undisplaced cell (meV) | Restoring force over displacement (eV/Å²) | Electronic steps |
| --- | --- | --- | --- | --- | --- |
| 1 | H 1 | 0.0161 0.0119 0.0000 | 1.03 | 5.529 | 14 |
| 2 | H 1 | −0.0161 0.0119 0.0000 | 0.20 | 1.737 | 15 |
| 3 | H 1 | 0.0000 0.0000 0.0200 | 0.70 | 2.732 | 16 |
| 4 | H 17 | 0.0161 0.0119 0.0000 | 1.50 | 5.871 | 14 |
| 5 | H 17 | 0.0000 0.0000 0.0200 | 0.74 | 1.342 | 14 |
| 6 | H 25 | 0.0161 0.0119 0.0000 | 0.12 | 1.858 | 17 |
| 7 | H 25 | 0.0000 0.0000 0.0200 | 1.94 | 7.802 | 24 |
| 8 | Zn 33 | 0.0161 0.0119 0.0000 | 2.30 | 10.963 | 13 |
| 9 | Zn 33 | 0.0000 0.0000 0.0200 | 2.55 | 11.142 | 13 |
| 10 | Rb 41 | 0.0161 0.0119 0.0000 | 0.44 | 1.705 | 15 |
| 11 | Rb 41 | 0.0000 0.0000 0.0200 | 0.30 | 1.674 | 17 |
| 12 | Rb 49 | 0.0161 0.0119 0.0000 | 0.83 | 2.176 | 15 |
| 13 | Rb 49 | 0.0000 0.0000 0.0200 | 0.12 | 2.082 | 15 |
| 14 | H 1 | −0.0161 −0.0119 0.0000 | 1.31 | 5.787 | 18 |
| 15 | H 1 | 0.0161 −0.0119 0.0000 | 0.59 | 1.684 | 18 |
| 16 | H 1 | 0.0000 0.0000 −0.0200 | 0.49 | 2.744 | 14 |
| 17 | H 17 | −0.0161 −0.0119 0.0000 | 0.86 | 5.564 | 14 |
| 18 | H 17 | 0.0000 0.0000 −0.0200 | −0.21 | 1.333 | 15 |
| 19 | H 25 | −0.0161 −0.0119 0.0000 | 0.69 | 1.820 | 20 |
| 20 | H 25 | 0.0000 0.0000 −0.0200 | 1.08 | 7.237 | 13 |
| 21 | Zn 33 | −0.0161 −0.0119 0.0000 | 2.24 | 11.040 | 17 |
| 22 | Zn 33 | 0.0000 0.0000 −0.0200 | 1.74 | 10.155 | 14 |
| 23 | Rb 41 | −0.0161 −0.0119 0.0000 | 0.38 | 1.752 | 14 |
| 24 | Rb 41 | 0.0000 0.0000 −0.0200 | 0.37 | 1.675 | 12 |
| 25 | Rb 49 | −0.0161 −0.0119 0.0000 | 0.12 | 2.168 | 12 |
| 26 | Rb 49 | 0.0000 0.0000 −0.0200 | 0.73 | 2.112 | 15 |

## The run that the report quotes

```
DAV:   7    -0.449891246226E+03    0.40892E-04   -0.29277E-03   720   0.620E-01    0.732E-01
DAV:   8    -0.449891301823E+03   -0.55597E-04   -0.13325E-03   728   0.421E-01    0.110E+00
DAV:   9    -0.449891332240E+03   -0.30417E-04   -0.51432E-04   728   0.142E-01    0.374E-01
DAV:  10    -0.449891333785E+03   -0.15453E-05   -0.14732E-04   640   0.765E-02    0.225E-01
DAV:  11    -0.449891356636E+03   -0.22851E-04   -0.90227E-05   536   0.124E-01    0.346E-01
DAV:  12    -0.449891358316E+03   -0.16791E-05   -0.26147E-05   528   0.540E-02    0.118E-01
DAV:  13    -0.449891357816E+03    0.49956E-06   -0.83601E-06   376   0.332E-02
   1 F= -.44989136E+03 E0= -.44989136E+03  d E =-.699610E-26
```

```
  FREE ENERGIE OF THE ION-ELECTRON SYSTEM (eV)
  ---------------------------------------------------
  free  energy   TOTEN  =      -449.89135782 eV

  energy  without entropy=     -449.89135782  energy(sigma->0) =     -449.89135782
 POSITION                                       TOTAL-FORCE (eV/Angst)
 -----------------------------------------------------------------------------------
      6.58494      5.82106      8.85270        -0.018256     -0.020765      0.028413
     -1.47031      5.82106      8.85270        -0.001411      0.015960     -0.006345
      2.55732      3.13987      6.81888        -0.001205     -0.016514      0.006811
      2.55732      9.11382      6.81888        -0.001190     -0.016344      0.006577
      1.47031      2.83408      1.59502         0.001347      0.016648      0.007354
      1.47031      8.80803      1.59502         0.000303      0.017591      0.007348
     -2.55732      6.12684      3.62884         0.001290     -0.016431     -0.007053
      5.49794      6.12684      3.62884         0.001482     -0.017514     -0.008180
     -6.58494      6.12684      1.59502         0.000303     -0.017591      0.007348
      1.47031      6.12684      1.59502         0.001347     -0.016648      0.007354
     -2.55732      8.80803      3.62884         0.001482      0.017514     -0.008180
     -2.55732      2.83408      3.62884         0.001290      0.016431     -0.007053
     -1.47031      9.11382      8.85270        -0.018256      0.020765      0.028413
     -1.47031      3.13987      8.85270        -0.001411     -0.015960     -0.006345
      2.55732      5.82106      6.81888        -0.001205      0.016514      0.006811
     -5.49794      5.82106      6.81888        -0.001190      0.016344      0.006577
      4.34178      4.48046      9.46438        -0.012624     -0.000000     -0.009035
     -3.71347      4.48046      9.46438        -0.022213     -0.000000     -0.023640
      0.31415      4.48046      6.20720        -0.022080      0.000000      0.023922
      0.31415     10.45441      6.20720        -0.021358      0.000000      0.023196
     -4.34178      7.46744      0.98334         0.022245     -0.000019      0.024818
      3.71347      7.46744      0.98334         0.022245      0.000019      0.024818
     -0.31415      7.46744      4.24052         0.021989      0.000362     -0.024476
     -0.31415      1.49349      4.24052         0.021989     -0.000362     -0.024476
      2.46653      4.48046      4.51885         0.019590      0.000000     -0.023615
     -5.58872      4.48046      4.51885         0.019204      0.000000     -0.023566
     -1.56109     10.45441      0.70501         0.050975     -0.000000      0.134702
     -1.56109      4.48046      0.70501         0.019479      0.000000      0.023867
     -2.46653      7.46744      5.92887        -0.019328      0.000070      0.022048
      5.58872      7.46744      5.92887        -0.019328     -0.000070      0.022048
      1.56109      1.49349      9.74271        -0.018885      0.000080     -0.022027
      1.56109      7.46744      9.74271        -0.018885     -0.000080     -0.022027
      5.97895      4.48046      9.60704        -0.010605     -0.000000     -0.239347
     -2.07630      4.48046      9.58704        -0.002082      0.000000     -0.017478
      1.95133      4.48046      6.08454        -0.002459      0.000000      0.017062
      1.95133     10.45441      6.08454        -0.002898      0.000000      0.017173
     -5.97895      7.46744      0.86068         0.002450      0.000803      0.015374
      2.07630      7.46744      0.86068         0.002450     -0.000803      0.015374
     -1.95133      7.46744      4.36318         0.002726     -0.000860     -0.015504
     -1.95133      1.49349      4.36318         0.002726      0.000860     -0.015504
      5.31715      4.48046      6.22419         0.002809      0.000000      0.016368
     -2.73810      4.48046      6.22419        -0.000783      0.000000      0.002051
      1.28953      4.48046      9.44739        -0.001014      0.000000     -0.001868
      1.28953     10.45441      9.44739        -0.001130      0.000000     -0.005520
     -5.31715      7.46744      4.22353         0.000786     -0.000039     -0.000987
      2.73810      7.46744      4.22353         0.000786      0.000039     -0.000987
     -1.28953      7.46744      1.00033         0.001772     -0.006328      0.001849
     -1.28953      1.49349      1.00033         0.001772      0.006328      0.001849
     -0.14575     10.45441      3.28468        -0.021184     -0.000000      0.017940
     -0.14575      4.48046      3.28468        -0.022303     -0.000000      0.015589
      3.88187      4.48046      1.93918        -0.031470      0.000000     -0.006952
     -4.17338      4.48046      1.93918        -0.022359     -0.000000     -0.015429
      0.14575      1.49349      7.16304         0.021754     -0.000618     -0.013985
      0.14575      7.46744      7.16304         0.021754      0.000618     -0.013985
     -3.88187      7.46744      8.50854         0.024382      0.002070      0.015256
      4.17338      7.46744      8.50854         0.024382     -0.002070      0.015256
 -----------------------------------------------------------------------------------
    total drift:                               -0.001053     -0.000000     -0.006142
```

## Frequencies at the wave vectors that the supercell holds, in THz

(0.500, 0.500, 0.000): 1.46 1.46 1.46 1.46 1.76 1.76 1.76 1.76 1.97 1.97 1.97 1.97 2.09 2.09 2.09 2.09 2.35 2.35 2.35 2.35 2.74 2.74 2.74 2.74 3.25 3.25 3.25 3.25 3.36 3.36 3.36 3.36 3.61 3.61 3.61 3.61 10.78 10.78 10.78 10.78 11.46 11.46 11.46 11.46 11.76 11.76 11.76 11.76 19.38 19.38 19.38 19.38 19.95 19.95 19.95 19.95 21.69 21.69 21.69 21.69 21.75 21.75 21.75 21.75 22.77 22.77 22.77 22.77 44.01 44.01 44.01 44.01 44.56 44.56 44.56 44.56 45.84 45.84 45.84 45.84 46.91 46.91 46.91 46.91

Further known sources of error: the phonons' missing dipole–dipole term; the electrons' incomplete convergence.
